# A search for the first reaction for S2: CaAlSClO

Its self-consistent runs, the preliminary ones and those for corrections included. Energies and band edges depend on the cutoff and k-points, and different programs and functionals share no zero
| Program | Functional | Cutoff (eV) | Cell | Å³/atom | k-points | Energy (eV) | Pressure (GPa) | Largest force (eV/Å) |
| --- | --- | --- | --- | --- | --- | --- | --- | --- |
| VASP | r2scan+rvv10 (spin) | 500 | Al4O6 | 8.514 | 13 | −95.09788 |  | 0.0292 |
| VASP | r2scan+rvv10 | 600 | Al4O6 | 8.441 | 10 | −95.10422 | 0.030 | 0.0027 |
| VASP | r2scan+rvv10 | 600 | Al4O6 | 8.441 | 32 | −95.10554 | 0.064 | 0.0028 |
| VASP | r2scan+rvv10 (spin) | 500 | Ca4Cl8 | 27.810 | 8 | −126.04360 |  | 0.0229 |
| VASP | r2scan+rvv10 | 600 | Ca4Cl8 | 27.162 | 6 | −126.08875 | 0.043 | 0.0063 |
| VASP | r2scan+rvv10 | 600 | Ca4Cl8 | 27.162 | 20 | −126.09354 | 0.088 | 0.0058 |
| VASP | r2scan+rvv10 (spin) | 500 | Ca1S1 | 23.207 | 10 | −24.48434 |  | 0.0000 |
| VASP | r2scan+rvv10 | 600 | Ca1S1 | 22.828 | 8 | −24.48378 | −0.006 | 0.0000 |
| VASP | r2scan+rvv10 | 600 | Ca1S1 | 22.828 | 22 | −24.49353 | −0.056 | 0.0000 |
| VASP | r2scan+rvv10 (spin) | 500 | Ca8Al16S32 | 21.961 | 3 | −543.00367 |  | 0.0727 |
| VASP | r2scan+rvv10 | 600 | Ca8Al16S32 | 21.521 | 3 | −543.12737 | 0.009 | 0.0103 |
| VASP | r2scan+rvv10 | 600 | Ca8Al16S32 | 21.521 | 8 | −543.14077 | 0.068 | 0.0101 |
| VASP | r2scan+rvv10 (spin) | 500 | Cl16Ca8 | 25.134 | 5 | −252.26196 |  | 0.0472 |
| VASP | r2scan+rvv10 | 600 | Cl16Ca8 | 24.484 | 5 | −252.37546 | 0.020 | 0.0044 |
| VASP | r2scan+rvv10 | 600 | Cl16Ca8 | 24.484 | 16 | −252.37615 | 0.073 | 0.0047 |
| VASP | r2scan+rvv10 (spin) | 500 | Ca2Cl4 | 28.445 | 10 | −62.99576 |  | 0.0091 |
| VASP | r2scan+rvv10 | 600 | Ca2Cl4 | 27.323 | 10 | −63.03186 | 0.008 | 0.0036 |
| VASP | r2scan+rvv10 | 600 | Ca2Cl4 | 27.323 | 35 | −63.03462 | 0.057 | 0.0029 |
| VASP | r2scan+rvv10 (spin) | 500 | Al8Pt16 | 14.685 | 8 | −891.79249 |  | 0.1329 |
| VASP | r2scan+rvv10 | 600 | Al8Pt16 | 14.488 | 10 | −891.92872 | −0.011 | 0.0006 |
| VASP | r2scan+rvv10 (spin) | 500 | Al8Pt16 | 14.488 | 24 | −891.79199 |  | 0.0296 |
| VASP | r2scan+rvv10 | 500 | Al8Pt16 | 14.488 | 24 | −891.79200 |  | 0.0297 |
| VASP | r2scan+rvv10 | 600 | Al8Pt16 | 14.488 | 36 | −891.91022 | −0.010 | 0.0285 |
| VASP | r2scan+rvv10 (spin) | 500 | Pt2S2 | 18.652 | 15 | −119.86767 |  | 0.0000 |
| VASP | r2scan+rvv10 | 600 | Pt2S2 | 18.459 | 15 | −119.88481 | 0.136 | 0.0000 |
| VASP | r2scan+rvv10 | 600 | Pt2S2 | 18.459 | 42 | −119.89360 | 0.064 | 0.0000 |
| VASP | r2scan+rvv10 | 600 | Pt2S2 | 18.459 | 40 | −119.89393 | 0.061 | 0.0000 |
